# Excerpts of the magnetic runs: Fe5Pd4O2F14 (part 3 of 5)

These runs are our DFT code's, and start from VASP's structure. Unless another functional is named they are based on r²SCAN, with a Hubbard U where the polymorph has one.

The nominal charges in Fe5Pd4O2F14 are Fe +2, Pd +2, O -2 and F -1.



Occupation-matrix control in r²SCAN+U, polymorph S10, Fe with 6 electrons: 9 of 9 starts converged (the shell has 5 high-spin fillings), and the lowest 9 are listed
start                         above lowest (eV an ion)  gap (eV)  moments (μB)
↑ z2 xz yz x2-y2 xy, ↓ xy     0.0000                    0.00      O |m| 0.10 to 0.11 F |m| 0.06 to 0.13 Fe |m| 3.99 to 4.16 Pd |m| 0.09 to 0.30
↑ z2 xz yz x2-y2 xy, ↓ xz     0.0001                    0.00      O |m| 0.10 to 0.11 F |m| 0.06 to 0.13 Fe |m| 3.99 to 4.16 Pd |m| 0.09 to 0.30
↑ z2 xz yz x2-y2 xy, ↓ yz     0.0001                    0.00      O |m| 0.10 to 0.11 F |m| 0.06 to 0.13 Fe |m| 3.99 to 4.16 Pd |m| 0.09 to 0.30
↑ z2 xz yz x2-y2 xy, ↓ x2-y2  0.0001                    0.00      O |m| 0.10 to 0.11 F |m| 0.06 to 0.13 Fe |m| 4.00 to 4.16 Pd |m| 0.09 to 0.30
↑ z2 xz yz x2-y2 xy, ↓ z2     0.0001                    0.00      O |m| 0.10 to 0.11 F |m| 0.06 to 0.13 Fe |m| 3.99 to 4.16 Pd |m| 0.09 to 0.30
↑ xz yz x2-y2 xy, ↓ xz yz     0.7822                    0.00      O |m| 0.08 to 0.12 F |m| 0.03 to 0.11 Fe |m| 0.22 to 4.18 Pd |m| 0.02 to 0.08
↑ xz yz x2-y2 xy, ↓ xz xy     1.1268                    0.00      O |m| 0.02 to 0.11 F |m| 0.00 to 0.14 Fe |m| 0.04 to 4.19 Pd |m| 0.01 to 0.27
↑ xz yz xy, ↓ xz yz xy        2.0078                    0.00      Fe |m| 0.07 to 0.94 Pd |m| 0.03 to 0.16
↑ xz yz x2-y2, ↓ xz yz x2-y2  2.0391                    0.00      Fe |m| 0.01 to 1.43 Pd |m| 0.02 to 0.16

Occupation-matrix control in r²SCAN+U, polymorph S10, Pd with 9 electrons on four of the cell's eight Pd ions, over which the whole cell's energy is shared, while the others start as they last ended: 5 of 5 starts converged (the shell has 5 high-spin fillings), and the lowest 5 are listed
start                                  above lowest (eV an ion)  gap (eV)  moments (μB)
↑ z2 xz yz x2-y2 xy, ↓ z2 xz yz xy     0.0000                    0.00      O |m| 0.10 to 0.11 F |m| 0.06 to 0.13 Fe |m| 3.99 to 4.16 Pd |m| 0.09 to 0.30
↑ z2 xz yz x2-y2 xy, ↓ z2 xz yz x2-y2  0.0090                    0.00      O |m| 0.10 to 0.13 F |m| 0.06 to 0.13 Fe |m| 4.00 to 4.16 Pd |m| 0.09 to 0.34
↑ z2 xz yz x2-y2 xy, ↓ z2 yz x2-y2 xy  0.0176                    0.00      O |m| 0.12 to 0.13 F |m| 0.07 to 0.13 Fe |m| 4.01 to 4.16 Pd |m| 0.18 to 0.34
↑ z2 xz yz x2-y2 xy, ↓ z2 xz x2-y2 xy  0.0176                    0.00      O |m| 0.12 to 0.13 F |m| 0.07 to 0.13 Fe |m| 4.01 to 4.16 Pd |m| 0.18 to 0.34
↑ z2 xz yz x2-y2 xy, ↓ xz yz x2-y2 xy  0.0182                    0.00      O |m| 0.12 to 0.13 F |m| 0.07 to 0.13 Fe |m| 4.01 to 4.16 Pd |m| 0.18 to 0.34

Occupation-matrix control in r²SCAN+U, polymorph S10, Pd with 8 electrons on four of the cell's eight Pd ions, over which the whole cell's energy is shared, while the others start as they last ended: 12 of 12 starts converged, and the lowest 12 end within 1 meV an ion of each other
above lowest (eV an ion)  gap (eV)  moments (μB)
0.0000                    0.00      O |m| 0.10 to 0.11 F |m| 0.06 to 0.13 Fe |m| 3.99 to 4.16 Pd |m| 0.09 to 0.30

U-ramping in r²SCAN+U, polymorph S10
share of U  E (eV)         gap (eV)
0           -125697.21912  0.0
0.1         -125694.21976  0.0
0.2         -125691.28458  0.0
0.4         -125685.60646  0.0
0.6         -125680.19994  0.0
0.8         -125675.04006  0.0
1           -125670.17332  0.0

The routes to the ground state at that U, polymorph S10. Each is named for its start, which the run is free to leave. The fillings tried have the nominal charge's count of electrons, or one within an electron of it. Where none of them beat the state that the search began with, an element's lowest filling is that state's
route                          E (eV)         gap (eV)  moments (μB)
lowest of all                  -125670.17497  0.0       O +0.10,+0.11,+0.10,+0.11 F |m| 0.06 to 0.13 Fe |m| 4.00 to 4.16 Pd -0.30,-0.09,-0.09,-0.30,-0.13,+0.28,-0.13,+0.28
each element's lowest filling  -125670.15018  0.0       O +0.11,+0.11,+0.11,+0.11 F |m| 0.06 to 0.13 Fe |m| 3.99 to 4.16 Pd -0.22,-0.11,-0.10,-0.22,-0.22,+0.30,-0.22,+0.29
Our code's search              -125670.17133  0.0       O +0.11,+0.10,+0.11,+0.10 F |m| 0.06 to 0.13 Fe |m| 3.99 to 4.16 Pd -0.13,-0.09,-0.09,-0.13,-0.30,+0.28,-0.29,+0.28
U-ramping                      -125670.17332  0.0       O +0.11,+0.11,+0.10,+0.10 F |m| 0.06 to 0.13 Fe |m| 3.99 to 4.16 Pd -0.13,-0.09,-0.09,-0.30,-0.30,+0.28,-0.13,+0.28

Unlike fillings after relaxation of the cell and atoms in r²SCAN+U+D4, polymorph S10. The spin orders are calculated on filling 1
state      atoms  volume (Å³ an atom)  space group  E (eV)         gap (eV)  moments (μB)
filling 1  50     14.431               P1           -125674.42427  0.0       F |m| 0.11 to 0.13 Fe |m| 4.01 to 4.22 Pd -0.49,-0.20,-0.20,-0.49,-0.22,+0.67,-0.22,+0.67
filling 2  50     13.964               P1           -125667.1346   0.0       F |m| 0.03 to 0.12 Fe |m| 0.02 to 4.12 Pd -0.03,-0.04,-0.04,-0.03,-0.08,+0.07,-0.08,+0.08

The same in HSE06+D4, polymorph S10
state      E (eV)         gap (eV)  moments (μB)
filling 1  -125500.88477  0.0       O +0.11,+0.11,+0.13,+0.14 F |m| 0.07 to 0.16 Fe |m| 0.95 to 4.15 Pd -0.20,-0.08,+0.13,-0.35,-0.12,+0.46,-0.07,+0.52
filling 2  -125497.13488  0.0       O +0.12,+0.10,+0.12,+0.10 F |m| 0.04 to 0.14 Fe |m| 0.13 to 4.07 Pd +0.07,+0.05,+0.06,+0.07,+0.06,+0.02,+0.05,+0.02

The primitive cell to which the supercells and wavevectors below refer, and its spins, polymorph S10
a =   5.4409  -0.0411   0.0906  (Å; length 5.442)
b =   2.6768   4.7433  -0.0097  (Å; length 5.447)
c =   0.4882  -0.1942  27.8504  (Å; length 27.855)
element  fractional position   moment (μB)
Fe       0.1645 0.9658 0.3888  +4.01
Fe       0.8907 0.5814 0.0966  +4.01
Fe       0.1653 0.9655 0.8888  +4.01
Fe       0.8914 0.5809 0.5967  +4.01
Fe       0.8272 0.6219 0.3160  +4.19
Fe       0.5067 0.2715 0.7412  +4.21
Fe       0.8280 0.6214 0.8160  +4.19
Fe       0.1898 0.9271 0.1678  +4.19
Fe       0.5059 0.2719 0.2412  +4.21
Fe       0.1906 0.9265 0.6678  +4.20
Pd       0.3333 0.7660 0.9997  -0.49
Pd       0.3336 0.7658 0.4998  -0.49
Pd       0.3336 0.2630 0.4901  +0.67
Pd       0.3333 0.2632 0.9902  +0.67
smaller moments, which no order below turns over: Pd -0.20, Pd -0.20, Pd -0.22, Pd -0.22
The search's lowest state has them antiparallel. They are parallel in all that follows, which therefore isn't the ground state.


The order that is called the lowest from here on, polymorph S10
uuuududduddddd in 100/010/001





Classical Monte Carlo on the fitted couplings, without anisotropy, polymorph S10. Those that aren't determined keep the damped fit's own values. The order parameter m is the root of the spins' share in their strongest wavevector, and the other columns are the largest cell's. χ is from the net moment's mean square with nothing subtracted, so in a cell with a net moment it grows with the cell
T (K)  m, 1008 spins  m, 1792 spins  m, 4032 spins  C (k_B a spin)  χ (μB/T a spin)  net moment / saturation  wavevector
79.9   0.879          0.879          0.876          1.15            1.48             0.116                    0 0 0
106    0.839          0.836          0.831          1.22            1.06             0.113                    0 0 0
141    0.775          0.769          0.766          1.25            0.723            0.108                    0 0 0
174    0.702          0.700          0.691          1.29            0.511            0.101                    0 0 0
231    0.533          0.516          0.505          1.79            0.228            0.077                    0 0 0
300    0.227          0.185          0.137          0.81            0.00708          0.014                    0.083 0.083 0.5
379    0.208          0.163          0.114          0.39            0.00413          0.012                    0 0.083 0
503    0.199          0.154          0.105          0.18            0.00368          0.013                    0.083 0 0
622    0.196          0.150          0.102          0.10            0.00288          0.013                    0.083 0 0.5

Peaks in that Monte Carlo, polymorph S10
spins  peak of m's variance (K)  maximum of smoothed C (K)  its height (k_B a spin)
1008   253.09                    248                        1.85
1792   258.8                     248                        1.79
4032   257.7                     248                        1.91
peak of m's variance for 8 sets of couplings drawn from the fit's errors, each cooled through half as many temperatures, 1008 spins (K): 204.98, 298.91, 244.23, 199.47, 271.5, 276.5, 247.02, 267.9
their standard deviation (K): 34.82
m at the lowest temperature (2 K), from the smallest cell to the largest: 0.997, 0.997, 0.997
the largest cell's strongest wavevector at the 52 temperatures below the peak: 0 0 0 at 52
its highest m there: 0.997

The lowest order after its own relaxation in r²SCAN+U+D4, polymorph S10
state         atoms  volume (Å³ an atom)  space group  E (eV)         gap (eV)  moments (μB)
lowest order  50     14.477               P1           -125675.24805  0.0       O +0.12,+0.09,+0.09,+0.11 Fe |m| 4.00 to 4.17 Pd -0.05,-0.21,+0.14,-0.58,-0.03,-0.76,-0.21,-0.70
runs in which some moments turned over or changed size, to under a third, and which so ended in another state than they started in: this one



Our DFT code, the lowest of the runs with spin–orbit coupling, polymorph S10. Fully relativistic potentials give this energy a zero of its own
Magnetization: |M| = 8.0017 μB,  M = (+8.0017, +0.0087, -0.0091) μB
E sigma→0 (E₀):  -125599.857995 eV
--- Hubbard shell moments (per corrected site; Tr N in electrons; μ in μ_B) ---
  shell 0 (Fe): Tr N=5.5791  μ_S=(+4.3438, -0.0000, -0.0001)  μ_L=(+0.0108, -0.0008, +0.0021)  μ=(+4.3546, -0.0008, +0.0020)
  shell 1 (Fe): Tr N=5.5817  μ_S=(+4.3437, +0.0000, +0.0001)  μ_L=(+0.0112, +0.0011, -0.0030)  μ=(+4.3550, +0.0012, -0.0030)
  shell 2 (Fe): Tr N=5.5753  μ_S=(+4.3483, +0.0000, +0.0000)  μ_L=(+0.0116, -0.0012, +0.0025)  μ=(+4.3599, -0.0012, +0.0025)
  shell 3 (Fe): Tr N=5.5878  μ_S=(+4.3369, +0.0000, -0.0002)  μ_L=(+0.0106, +0.0013, -0.0025)  μ=(+4.3475, +0.0013, -0.0026)
  shell 4 (Fe): Tr N=5.4852  μ_S=(-4.4320, +0.0000, +0.0000)  μ_L=(-0.0069, +0.0002, +0.0003)  μ=(-4.4388, +0.0002, +0.0004)
  (the other shells' lines are left out)

On the structure relaxed in HSE06+D4, polymorph S10 (50 atoms, P1, 13.523 Å³ an atom). The gaps are between the points of a coarse k-mesh, and so are upper limits
method and order          E (eV)         gap (eV)  net moment (μB)  moments (μB)
HSE06+D4, lowest order    -125497.69797  0.0       8.58             O +0.13,+0.13,+0.15,+0.15 F |m| 0.00 to 0.14 Fe |m| 0.82 to 4.09 Pd +0.03,-0.06,+0.02,-0.07,+0.12,+0.46,+0.14,+0.48
HSE06+D4, parallel spins  -125495.21352  0.0       31.56            O +0.16,+0.15,+0.16,+0.15 F |m| 0.00 to 0.16 Fe |m| 0.88 to 4.06 Pd +0.11,+0.02,+0.01,+0.12,+0.12,+0.59,+0.13,+0.59
runs in which some moments turned over or changed size, to under a third, and which so ended in another state than they started in: that relaxation; the first row; the second row
runs in which an ion fell to a lower spin than it had in that relaxation, so that their energies don't compare spin orders: the second row

The lowest order's own cell after that relaxation, and its moments over 0.3 μB, polymorph S10. Some moments turned over or were lost in that relaxation, so this is no longer the lowest order
a =   5.3293  -0.0227   0.0402  (Å; length 5.330)
b =   2.6378   4.6765  -0.0216  (Å; length 5.369)
c =   0.2317  -0.1223  27.0686  (Å; length 27.070)
element  fractional position   moment (μB)
Fe       0.1714 0.9657 0.3866  +3.94
Fe       0.8819 0.5826 0.1000  +3.93
Fe       0.1754 0.9650 0.8895  +3.94
Fe       0.8883 0.5824 0.5972  +3.93
Fe       0.8283 0.6195 0.3142  -0.87
Fe       0.5079 0.2708 0.7383  +0.85
Fe       0.8348 0.6202 0.8130  -4.09
Fe       0.1772 0.9318 0.1713  -0.88
Fe       0.5009 0.2739 0.2427  +0.88
Fe       0.1855 0.9300 0.6680  -0.85
Pd       0.3365 0.2605 0.4918  -0.50
Pd       0.3346 0.2621 0.9947  -0.51

Our DFT code, HSE06+D4, polymorph S10: the lowest order once more, with slower mixing, since none of the final hybrid runs ended in it. It is on the structure that r²SCAN+U+D4 relaxed, at 500 eV and on a 3×3×1 k-mesh
Crystal: 50 atoms, lattice volume = 723.847 Å³
Magnetization: 6.9022 μB (265.4511 up, 258.5489 down)
Absolute magnetization: 49.5893 μB (∫|ρ↑−ρ↓|, with the PAW one-centre terms)
E sigma→0 (E₀):  -125505.548188 eV
gap on that mesh (eV): 0.000
element  moment in r²SCAN+U (μB)  in HSE06 (μB)
Fe       +4.00                    +3.93
Fe       +4.02                    +3.95
Fe       +4.02                    +3.95
Fe       +4.00                    +3.92
Fe       -4.16                    -4.11
Fe       +4.17                    +4.12
Fe       -4.16                    -4.11
Fe       -4.16                    -4.11
Fe       +4.17                    +4.12
Fe       -4.16                    -4.11
Pd       -0.58                    -0.55
Pd       -0.76                    -0.77
Pd       -0.70                    -0.58
this energy is below that of the earlier row "HSE06+D4, lowest order", so that run had converged to an excited state, and isn't the hybrid's ground state
the r²SCAN+U+D4 relaxation, whose moments this run starts from, had already left that order, so this isn't a run of the lowest order itself

Starting structure, polymorph S5, as r²SCAN+rVV10 relaxed it
atoms  volume (Å³ an atom)
50     13.477

Our DFT code, linear response in r²SCAN+U, polymorph S5, in a first state, with U in = Fe 4.0 eV, Pd 4.0 eV, cell repeated 1×1×1
Crystal: 50 atoms, lattice volume = 673.830 Å³
Fe (atom 32 and its equivalents): n₀ = 5.6722, χ₀ = -0.2903 eV⁻¹, χ = -0.1176 eV⁻¹, U = 5.054 eV
Fe (atom 33 and its equivalents): n₀ = 5.6838, χ₀ = -0.3145 eV⁻¹, χ = -0.1221 eV⁻¹, U = 5.003 eV
Fe (atom 34 and its equivalents): n₀ = 5.6722, χ₀ = -0.2903 eV⁻¹, χ = -0.1176 eV⁻¹, U = 5.055 eV
Fe (atom 35 and its equivalents): n₀ = 5.6838, χ₀ = -0.3145 eV⁻¹, χ = -0.1221 eV⁻¹, U = 5.003 eV
Fe (atom 36 and its equivalents): n₀ = 5.5488, χ₀ = -0.3641 eV⁻¹, χ = -0.1170 eV⁻¹, U = 5.769 eV
Fe (atom 37 and its equivalents): n₀ = 5.5955, χ₀ = -0.7194 eV⁻¹, χ = -0.1223 eV⁻¹, U = 6.763 eV
Fe (atom 38 and its equivalents): n₀ = 5.5488, χ₀ = -0.3641 eV⁻¹, χ = -0.1170 eV⁻¹, U = 5.769 eV
Fe (atom 39 and its equivalents): n₀ = 5.5441, χ₀ = -0.3040 eV⁻¹, χ = -0.1139 eV⁻¹, U = 5.451 eV
Fe (atom 40 and its equivalents): n₀ = 5.5955, χ₀ = -0.7195 eV⁻¹, χ = -0.1223 eV⁻¹, U = 6.768 eV
Fe (atom 41 and its equivalents): n₀ = 5.5441, χ₀ = -0.3041 eV⁻¹, χ = -0.1139 eV⁻¹, U = 5.451 eV
Pd (atom 42 and its equivalents): n₀ = 9.2464, χ₀ = -0.2174 eV⁻¹, χ = -0.1107 eV⁻¹, U = 4.463 eV
Pd (atom 43 and its equivalents): n₀ = 9.2119, χ₀ = -0.2352 eV⁻¹, χ = -0.1124 eV⁻¹, U = 4.679 eV
Pd (atom 44 and its equivalents): n₀ = 9.2479, χ₀ = -0.2174 eV⁻¹, χ = -0.1122 eV⁻¹, U = 4.298 eV
Pd (atom 45 and its equivalents): n₀ = 9.0405, χ₀ = -0.1983 eV⁻¹, χ = -0.1138 eV⁻¹, U = 3.730 eV
Pd (atom 46 and its equivalents): n₀ = 9.2119, χ₀ = -0.2351 eV⁻¹, χ = -0.1124 eV⁻¹, U = 4.678 eV
Pd (atom 47 and its equivalents): n₀ = 9.2479, χ₀ = -0.2174 eV⁻¹, χ = -0.1122 eV⁻¹, U = 4.298 eV
Pd (atom 48 and its equivalents): n₀ = 9.2464, χ₀ = -0.2174 eV⁻¹, χ = -0.1108 eV⁻¹, U = 4.463 eV
Pd (atom 49 and its equivalents): n₀ = 9.0405, χ₀ = -0.1983 eV⁻¹, χ = -0.1138 eV⁻¹, U = 3.730 eV

Our DFT code, linear response in r²SCAN+U, polymorph S5, in the lowest state of the search below, with U in = Fe 5.61 eV, Pd 4.29 eV, cell repeated 1×1×1
Crystal: 50 atoms, lattice volume = 673.830 Å³
Fe (atom 32 and its equivalents): n₀ = 5.6152, χ₀ = -0.2412 eV⁻¹, χ = -0.1090 eV⁻¹, U = 4.970 eV
Fe (atom 33 and its equivalents): n₀ = 5.6150, χ₀ = -0.2438 eV⁻¹, χ = -0.1096 eV⁻¹, U = 4.973 eV
Fe (atom 34 and its equivalents): n₀ = 5.6156, χ₀ = -0.2419 eV⁻¹, χ = -0.1090 eV⁻¹, U = 4.976 eV
Fe (atom 35 and its equivalents): n₀ = 5.6152, χ₀ = -0.2439 eV⁻¹, χ = -0.1095 eV⁻¹, U = 4.979 eV
Fe (atom 36 and its equivalents): n₀ = 5.4832, χ₀ = -0.1746 eV⁻¹, χ = -0.0933 eV⁻¹, U = 4.949 eV
Fe (atom 37 and its equivalents): n₀ = 5.5807, χ₀ = -1.2327 eV⁻¹, χ = -0.1084 eV⁻¹, U = 8.425 eV
Fe (atom 38 and its equivalents): n₀ = 5.4833, χ₀ = -0.1754 eV⁻¹, χ = -0.0930 eV⁻¹, U = 5.009 eV
Fe (atom 39 and its equivalents): n₀ = 5.4830, χ₀ = -0.1748 eV⁻¹, χ = -0.0937 eV⁻¹, U = 4.921 eV
Fe (atom 40 and its equivalents): n₀ = 5.5806, χ₀ = -1.2474 eV⁻¹, χ = -0.1084 eV⁻¹, U = 8.443 eV
Fe (atom 41 and its equivalents): n₀ = 5.4833, χ₀ = -0.1767 eV⁻¹, χ = -0.0933 eV⁻¹, U = 5.013 eV
Pd (atom 42 and its equivalents): n₀ = 9.2502, χ₀ = -0.1891 eV⁻¹, χ = -0.1077 eV⁻¹, U = 3.909 eV
Pd (atom 43 and its equivalents): n₀ = 9.2243, χ₀ = -0.2035 eV⁻¹, χ = -0.1092 eV⁻¹, U = 4.185 eV
Pd (atom 44 and its equivalents): n₀ = 9.2579, χ₀ = -0.2059 eV⁻¹, χ = -0.1097 eV⁻¹, U = 4.188 eV
Pd (atom 45 and its equivalents): n₀ = 9.0451, χ₀ = -0.1831 eV⁻¹, χ = -0.1093 eV⁻¹, U = 3.629 eV
Pd (atom 46 and its equivalents): n₀ = 9.2242, χ₀ = -0.2044 eV⁻¹, χ = -0.1087 eV⁻¹, U = 4.251 eV
Pd (atom 47 and its equivalents): n₀ = 9.2581, χ₀ = -0.2061 eV⁻¹, χ = -0.1097 eV⁻¹, U = 4.191 eV
Pd (atom 48 and its equivalents): n₀ = 9.2499, χ₀ = -0.1882 eV⁻¹, χ = -0.1076 eV⁻¹, U = 3.881 eV
Pd (atom 49 and its equivalents): n₀ = 9.0450, χ₀ = -0.1831 eV⁻¹, χ = -0.1093 eV⁻¹, U = 3.629 eV



Occupation-matrix control in r²SCAN+U, polymorph S5, Fe with 6 electrons: 9 of 9 starts converged (the shell has 5 high-spin fillings), and the lowest 9 are listed. Heights are counted from the state that the search began with, which lies below them all
start                         above lowest (eV an ion)  gap (eV)  moments (μB)
↑ z2 xz yz x2-y2 xy, ↓ yz     0.0004                    0.00      O |m| 0.11 to 0.12 F |m| 0.06 to 0.13 Fe |m| 3.99 to 4.18 Pd |m| 0.09 to 0.31
↑ z2 xz yz x2-y2 xy, ↓ xy     0.0004                    0.00      O |m| 0.11 to 0.12 F |m| 0.06 to 0.13 Fe |m| 3.99 to 4.18 Pd |m| 0.09 to 0.30
↑ z2 xz yz x2-y2 xy, ↓ x2-y2  0.0004                    0.00      O |m| 0.11 to 0.12 F |m| 0.06 to 0.13 Fe |m| 3.99 to 4.18 Pd |m| 0.09 to 0.30
↑ z2 xz yz x2-y2 xy, ↓ xz     0.0028                    0.00      O |m| 0.11 to 0.12 F |m| 0.03 to 0.13 Fe |m| 3.71 to 4.20 Pd |m| 0.03 to 0.29
↑ z2 xz yz x2-y2 xy, ↓ z2     0.0046                    0.00      O |m| 0.11 to 0.14 F |m| 0.06 to 0.13 Fe |m| 3.99 to 4.18 Pd |m| 0.09 to 0.34
↑ xz yz x2-y2 xy, ↓ xz xy     0.7543                    0.00      O |m| 0.08 to 0.12 F |m| 0.04 to 0.11 Fe |m| 0.20 to 4.16 Pd |m| 0.00 to 0.06
↑ xz yz x2-y2 xy, ↓ xz yz     0.7701                    0.00      O |m| 0.08 to 0.12 F |m| 0.03 to 0.11 Fe |m| 0.22 to 4.18 Pd |m| 0.04 to 0.16
↑ xz yz xy, ↓ xz yz xy        1.9942                    0.00      Fe |m| 0.05 to 0.96 Pd |m| 0.05 to 0.19
↑ xz yz x2-y2, ↓ xz yz x2-y2  2.0183                    0.00      Fe |m| 0.01 to 0.90 Pd |m| 0.04 to 0.26

Occupation-matrix control in r²SCAN+U, polymorph S5, Pd with 9 electrons on four of the cell's eight Pd ions, over which the whole cell's energy is shared, while the others start as they last ended: 5 of 5 starts converged (the shell has 5 high-spin fillings), and the lowest 5 are listed. Heights are counted from the state that the search began with, which lies below them all
start                                  above lowest (eV an ion)  gap (eV)  moments (μB)
↑ z2 xz yz x2-y2 xy, ↓ z2 yz x2-y2 xy  0.0102                    0.00      O |m| 0.11 to 0.14 F |m| 0.06 to 0.13 Fe |m| 3.99 to 4.18 Pd |m| 0.09 to 0.34
↑ z2 xz yz x2-y2 xy, ↓ z2 xz x2-y2 xy  0.0103                    0.00      O |m| 0.11 to 0.14 F |m| 0.06 to 0.13 Fe |m| 3.99 to 4.18 Pd |m| 0.09 to 0.34
↑ z2 xz yz x2-y2 xy, ↓ z2 xz yz xy     0.0105                    0.00      O |m| 0.11 to 0.14 F |m| 0.06 to 0.13 Fe |m| 3.99 to 4.18 Pd |m| 0.09 to 0.34
↑ z2 xz yz x2-y2 xy, ↓ z2 xz yz x2-y2  0.0207                    0.00      O |m| 0.12 to 0.14 F |m| 0.07 to 0.13 Fe |m| 4.01 to 4.18 Pd |m| 0.20 to 0.34
↑ z2 xz yz x2-y2 xy, ↓ xz yz x2-y2 xy  0.0215                    0.00      O |m| 0.12 to 0.14 F |m| 0.07 to 0.13 Fe |m| 4.01 to 4.18 Pd |m| 0.20 to 0.34

Occupation-matrix control in r²SCAN+U, polymorph S5, Pd with 8 electrons on four of the cell's eight Pd ions, over which the whole cell's energy is shared, while the others start as they last ended: 12 of 12 starts converged (the shell has 10 high-spin fillings), and the lowest 10 are listed
start                               above lowest (eV an ion)  gap (eV)  moments (μB)
↑ z2 xz yz x2-y2 xy, ↓ yz x2-y2 xy  0.0000                    0.00      O |m| 0.11 to 0.12 F |m| 0.06 to 0.13 Fe |m| 3.99 to 4.18 Pd |m| 0.09 to 0.31
↑ z2 xz yz x2-y2 xy, ↓ xz x2-y2 xy  0.0000                    0.00      O |m| 0.11 to 0.12 F |m| 0.06 to 0.13 Fe |m| 3.99 to 4.18 Pd |m| 0.09 to 0.31
↑ z2 xz yz x2-y2 xy, ↓ xz yz x2-y2  0.0000                    0.00      O |m| 0.11 to 0.12 F |m| 0.06 to 0.13 Fe |m| 3.99 to 4.18 Pd |m| 0.09 to 0.31
↑ z2 xz yz x2-y2 xy, ↓ xz yz xy     0.0000                    0.00      O |m| 0.11 to 0.12 F |m| 0.06 to 0.13 Fe |m| 3.99 to 4.18 Pd |m| 0.09 to 0.31
↑ z2 xz yz x2-y2 xy, ↓ z2 xz xy     0.0000                    0.00      O |m| 0.11 to 0.12 F |m| 0.06 to 0.13 Fe |m| 3.99 to 4.18 Pd |m| 0.09 to 0.31
↑ xz yz x2-y2 xy, ↓ xz yz x2-y2 xy  0.0005                    0.00      O |m| 0.11 to 0.12 F |m| 0.06 to 0.13 Fe |m| 3.99 to 4.18 Pd |m| 0.09 to 0.31
↑ z2 xz yz x2-y2 xy, ↓ z2 x2-y2 xy  0.0103                    0.00      O |m| 0.11 to 0.14 F |m| 0.06 to 0.13 Fe |m| 3.99 to 4.18 Pd |m| 0.09 to 0.34
↑ z2 xz yz x2-y2 xy, ↓ z2 yz x2-y2  0.0207                    0.00      O |m| 0.12 to 0.14 F |m| 0.07 to 0.13 Fe |m| 4.01 to 4.18 Pd |m| 0.20 to 0.34
↑ z2 xz yz x2-y2 xy, ↓ z2 yz xy     0.0207                    0.00      O |m| 0.12 to 0.14 F |m| 0.07 to 0.13 Fe |m| 4.01 to 4.18 Pd |m| 0.20 to 0.34
↑ z2 xz yz x2-y2 xy, ↓ z2 xz x2-y2  0.0207                    0.00      O |m| 0.12 to 0.14 F |m| 0.07 to 0.13 Fe |m| 4.01 to 4.18 Pd |m| 0.20 to 0.34

U-ramping in r²SCAN+U, polymorph S5
share of U  E (eV)         gap (eV)
0           -125697.41912  0.0
0.1         -125694.38476  0.0
0.2         -125691.41604  0.0
0.4         -125685.6643   0.0
0.6         -125680.17045  0.0
0.8         -125674.94091  0.0
1           -125669.997    0.0

The routes to the ground state at that U, polymorph S5. Each is named for its start, which the run is free to leave. The fillings tried have the nominal charge's count of electrons, or one within an electron of it. Where none of them beat the state that the search began with, an element's lowest filling is that state's
route                          E (eV)         gap (eV)  moments (μB)
lowest of all                  -125670.02467  0.0       O +0.12,+0.12,+0.11,+0.11 F |m| 0.06 to 0.13 Fe |m| 3.99 to 4.18 Pd -0.14,-0.09,-0.30,+0.29,-0.09,-0.14,-0.31,+0.29
each element's lowest filling  -125669.98364  0.0       O +0.14,+0.12,+0.11,+0.12 F |m| 0.06 to 0.13 Fe |m| 3.99 to 4.18 Pd +0.21,-0.09,-0.24,+0.29,-0.20,-0.14,-0.31,+0.34
Our code's search              -125670.02342  0.0       O +0.12,+0.11,+0.12,+0.11 F |m| 0.06 to 0.13 Fe |m| 3.99 to 4.18 Pd -0.14,-0.09,-0.30,+0.29,-0.09,-0.30,-0.14,+0.29
U-ramping                      -125669.997    0.0       O +0.11,+0.11,+0.11,+0.11 F |m| 0.06 to 0.13 Fe |m| 3.99 to 4.18 Pd -0.23,-0.08,-0.23,+0.29,-0.08,-0.24,-0.23,+0.29

Unlike fillings after relaxation of the cell and atoms in r²SCAN+U+D4, polymorph S5. The spin orders are calculated on filling 1
state      atoms  volume (Å³ an atom)  space group  E (eV)         gap (eV)  moments (μB)
filling 1  50     14.186               P-1          -125674.40197  0.278     F |m| 0.10 to 0.13 Fe |m| 3.98 to 4.21 Pd -0.49,-0.43,-0.33,+0.64,-0.43,-0.49,-0.33,+0.64
filling 2  50     14.141               P1           -125674.38447  0.0       O +0.09,+0.10,+0.10,+0.09 F |m| 0.08 to 0.13 Fe |m| 3.98 to 4.21 Pd -0.48,+0.38,-0.33,-0.63,-0.43,-0.20,-0.20,+0.64
filling 3  50     13.638               Cc           -125667.20567  0.0       O +0.12,+0.08,+0.12,+0.08 F |m| 0.03 to 0.12 Fe |m| 0.02 to 4.11 Pd -0.02,-0.03,-0.22,+0.16,-0.03,-0.22,-0.02,+0.16

The same in HSE06+D4, polymorph S5
state      E (eV)         gap (eV)  moments (μB)
filling 1  -125498.42545  0.0       O +0.16,+0.14,+0.13,+0.16 F |m| 0.06 to 0.16 Fe |m| 0.94 to 4.15 Pd -0.08,-0.11,-0.06,+0.43,+0.06,-0.03,-0.29,-0.50
filling 2  -125504.62641  0.0       O +0.13,+0.16,+0.16,+0.14 F |m| 0.09 to 0.16 Fe |m| 3.91 to 4.17 Pd -0.29,+0.06,-0.16,-0.52,-0.13,-0.05,-0.05,+0.41
filling 3  -125497.74997  0.0       O +0.14,+0.11,+0.13,+0.10 F |m| 0.05 to 0.13 Fe |m| 0.12 to 4.06 Pd -0.02,+0.01,-0.02,+0.01,-0.01,-0.00,-0.00,+0.01

The primitive cell to which the supercells and wavevectors below refer, and its spins, polymorph S5
a =   0.0155  -5.4222  -0.0330  (Å; length 5.422)
b =  -4.7867   2.7248   0.0354  (Å; length 5.508)
c =   0.2091  -0.1629 -27.3748  (Å; length 27.376)
element  fractional position   moment (μB)
Fe       0.0139 0.9578 0.6135  +3.99
Fe       0.6294 0.3298 0.9038  +3.99
Fe       0.9502 0.9562 0.1136  +3.98
Fe       0.6925 0.3313 0.4036  +3.98
Fe       0.6567 0.3006 0.6850  +4.19
Fe       0.3213 0.6438 0.2586  +4.21
Fe       0.6482 0.2992 0.1849  +4.19
Fe       0.9867 0.9870 0.8323  +4.19
Fe       0.3217 0.6438 0.7586  +4.21
Fe       0.9944 0.9883 0.3324  +4.19
Pd       0.0040 0.1443 0.0031  -0.49
Pd       0.6398 0.6414 0.5096  -0.43
Pd       0.5050 0.1468 0.0117  -0.33
Pd       0.1358 0.6422 0.5075  +0.64
Pd       0.0033 0.6463 0.0077  -0.43
Pd       0.6391 0.1434 0.5141  -0.49
Pd       0.1381 0.1409 0.5056  -0.33
Pd       0.5073 0.6456 0.0096  +0.64


The order that is called the lowest from here on, polymorph S5
dduuuududddddddddd in 100/010/001

Orders of polymorph S5 that are left out of that ranking and of the fit
supercell    spins                                 above parallel (meV a primitive cell)  why
200/010/001  udduuduuduuuuuuduuduudududdudddddudd  -203.608                               A shell's filling changed, in it or in its cell's parallel start.






